# A swap for F2-1: Cs8Sr2Mn2HgPb3Br24

Its self-consistent runs, the preliminary ones and those for corrections included. Energies and band edges depend on the cutoff and k-points, and different programs and functionals share no zero. A gap that is reported also takes in k-points off these meshes
| Program | Functional | Cutoff (eV) | Cell | Å³/atom | k-points | Energy (eV) | Band edges on its mesh (eV) | Pressure (GPa) | Largest force (eV/Å) |
| --- | --- | --- | --- | --- | --- | --- | --- | --- | --- |
| Our DFT code | r2scan+rvv10 (spin) | 500 | Cs8Sr2Pb3Hg1Mn2Br24 | 36.624 | 6 | −177022.47875 | 3.2826 5.0908 | −0.082 | 0.0268 |
| Our DFT code | r2scan+rvv10 (spin) | 500 | Cs8Sr2Pb3Hg1Mn2Br24 | 36.482 | 6 | −177022.48237 | 3.3266 5.1171 | 0.000 | 0.0003 |
| Our DFT code | r2scan+rvv10 (spin) | 500 | Cs8Sr2Pb3Hg1Mn2Br24 | 36.491 | 19 | −177022.46519 | 3.2898 4.9910 | −0.001 | 0.0098 |
| Our DFT code | r2scan+rvv10 (spin) | 500 | Cs16Sr4Pb6Hg2Mn4Br48 | 36.491 | 3 | −354044.89692 | 3.2241 5.0722 | −0.003 | 0.0139 |
| Our DFT code | r2scan+rvv10 (spin) | 500 | Cs16Sr4Pb6Mn4Hg2Br48 | 36.491 | 3 | −354044.80837 | 3.3465 4.9628 | −0.018 | 0.0194 |
| Our DFT code | r2scan+rvv10 (spin) | 500 | Cs16Sr4Pb6Mn4Hg2Br48 | 36.491 | 3 | −354044.78928 | 3.4200 4.9631 | −0.013 | 0.0555 |
| Our DFT code | r2scan+rvv10 (spin) | 500 | Cs16Sr4Pb6Mn4Hg2Br48 | 36.491 | 3 | −354044.76531 | 3.2949 5.0294 | 0.008 | 0.0155 |
| Our DFT code | r2scan+rvv10 (spin) | 500 | Cs16Sr4Pb6Mn4Hg2Br48 | 36.491 | 3 | −354044.75665 | 3.3469 4.9623 | 0.010 | 0.0301 |
| Our DFT code | r2scan+rvv10 (spin) | 500 | Cs8Sr2Pb3Hg1Mn2Br24 | 36.491 | 10 | −177022.46534 | 3.2567 4.9910 | −0.001 | 0.0101 |
| Our DFT code | r2scan+rvv10 (spin) | 500 | Cs8Sr2Pb3Hg1Mn2Br24 | 36.491 | 19 | −177022.46519 | 3.2898 4.9910 |  |  |
| Our DFT code | r2scan+rvv10 (spin) | 500 | Cs8Sr2Pb3Hg1Mn2Br24 | 36.491 | 5 | −177022.48351 | 3.2738 5.1249 | −0.008 | 0.0280 |
| Our DFT code | r2scan+rvv10 (spin) | 500 | Cs16Sr4Pb6Hg2Mn4Br48 | 36.491 | 6 | −354044.88179 | 3.2325 5.0120 | 0.000 | 0.0209 |
| Our DFT code | r2scan+rvv10 (spin) | 500 | Cs16Sr4Pb6Mn4Hg2Br48 | 36.491 | 6 | −354044.78425 | 3.3019 4.8860 | −0.013 | 0.0202 |
| Our DFT code | r2scan+rvv10 (spin) | 500 | Cs16Sr4Pb6Mn4Hg2Br48 | 36.491 | 6 | −354044.74337 | 3.2521 5.0261 | 0.013 | 0.0258 |
| Our DFT code | r2scan+rvv10 (spin) | 500 | Cs16Sr4Pb6Hg2Mn4Br48 | 36.491 | 3 | −354044.96746 | 3.2738 5.1053 | −0.012 | 0.0028 |
